# Excerpts of the DFT runs: Au5I4Cl

Calculated with VASP (r²SCAN+rVV10).

The nominal charges in Au5I4Cl are Au +1, I -1 and Cl -1.

VASP, the last line of OSZICAR for every state that had DFT:
polymorph F1, state F1-1, 40 atoms: 1 F= -.14045984E+04 E0= -.14045984E+04  d E =-.689038E-46
    E0 / atoms = -1404.59840 / 40 = -35.11496 eV
polymorph F1, state F1-SQS, 40 atoms: 1 F= -.14045705E+04 E0= -.14045705E+04  d E =-.251681E-22
    E0 / atoms = -1404.57050 / 40 = -35.11426 eV
polymorph F1, state F1-58, 40 atoms: 1 F= -.14045682E+04 E0= -.14045682E+04  d E =-.104328E-28
    E0 / atoms = -1404.56820 / 40 = -35.11420 eV
polymorph F1, state F1-128, 40 atoms: 1 F= -.14045519E+04 E0= -.14045519E+04  d E =-.456786E-51
    E0 / atoms = -1404.55190 / 40 = -35.11380 eV
polymorph F2, state F2-1, 20 atoms: 1 F= -.70227598E+03 E0= -.70227598E+03  d E =-.411985E-89
    E0 / atoms = -702.27598 / 20 = -35.11380 eV
polymorph F1, state F1-219, 40 atoms: 1 F= -.14045443E+04 E0= -.14045443E+04  d E =-.165841E-36
    E0 / atoms = -1404.54430 / 40 = -35.11361 eV
polymorph F2, state F2-19, 40 atoms: 1 F= -.14044400E+04 E0= -.14044400E+04  d E =-.618243E-32
    E0 / atoms = -1404.44000 / 40 = -35.11100 eV
polymorph F2, state F2-64, 40 atoms: 1 F= -.14044125E+04 E0= -.14044125E+04  d E =-.361622E-31
    E0 / atoms = -1404.41250 / 40 = -35.11031 eV
polymorph S480, state S480, 20 atoms: 1 F= -.70220460E+03 E0= -.70220460E+03  d E =-.174433E-78
    E0 / atoms = -702.20460 / 20 = -35.11023 eV
polymorph F2, state F2-186, 40 atoms: 1 F= -.14043720E+04 E0= -.14043720E+04  d E =-.100733E-43
    E0 / atoms = -1404.37200 / 40 = -35.10930 eV
polymorph S575, state S575, 40 atoms: 1 F= -.14043673E+04 E0= -.14043673E+04  d E =-.544763E-21
    E0 / atoms = -1404.36730 / 40 = -35.10918 eV
polymorph S531, state S531, 20 atoms: 1 F= -.70218280E+03 E0= -.70218280E+03  d E =-.105827E-38
    E0 / atoms = -702.18280 / 20 = -35.10914 eV
polymorph S680, state S680, 20 atoms: 1 F= -.70214365E+03 E0= -.70214365E+03  d E =-.382041E-25
    E0 / atoms = -702.14365 / 20 = -35.10718 eV
polymorph S685, state S685, 10 atoms: 1 F= -.35106127E+03 E0= -.35106127E+03  d E =-.106389E-95
    E0 / atoms = -351.06127 / 10 = -35.10613 eV
polymorph S686, state S686, 40 atoms: 1 F= -.14041538E+04 E0= -.14041538E+04  d E =-.461406E-35
    E0 / atoms = -1404.15380 / 40 = -35.10384 eV
polymorph S722, state S722, 20 atoms: 1 F= -.70205596E+03 E0= -.70205596E+03  d E =-.366579E-57
    E0 / atoms = -702.05596 / 20 = -35.10280 eV
polymorph S686, state S702, 40 atoms: 1 F= -.14040738E+04 E0= -.14040738E+04  d E =-.380925E-24
    E0 / atoms = -1404.07380 / 40 = -35.10184 eV

VASP's OSZICAR for state F1-219:
       N       E                     dE             d eps       ncg     rms          rms(c)
DAV:   1    -0.140459332445E+04   -0.14046E+04   -0.11529E+01  8640   0.193E+01    0.175E+01
DAV:   2    -0.140456054049E+04    0.32784E-01   -0.64692E-01 11712   0.468E+00    0.111E+01
DAV:   3    -0.140454650307E+04    0.14037E-01   -0.19272E-01 10048   0.173E+00    0.748E-01
DAV:   4    -0.140454453025E+04    0.19728E-02   -0.38260E-02 10912   0.126E+00    0.461E-01
DAV:   5    -0.140454439225E+04    0.13800E-03   -0.36849E-03 10232   0.305E-01    0.374E-01
DAV:   6    -0.140454435328E+04    0.38970E-04   -0.66246E-04 10744   0.160E-01    0.189E-01
DAV:   7    -0.140454431952E+04    0.33756E-04   -0.34739E-04  9168   0.896E-02    0.688E-02
DAV:   8    -0.140454433113E+04   -0.11602E-04   -0.70426E-05  5224   0.433E-02
   1 F= -.14045443E+04 E0= -.14045443E+04  d E =-.165841E-36

VASP's OUTCAR for state F1-219, positions and forces, with the atoms in the order Cl Cl Cl Cl I I I I I I I I I I I I I I I I Au Au Au Au Au Au Au Au Au Au Au Au Au Au Au Au Au Au Au Au:
 POSITION                                       TOTAL-FORCE (eV/Angst)
 -----------------------------------------------------------------------------------
      1.91994      0.95004      5.38583        -0.005611     -0.001401     -0.001845
      9.48863      4.73081     12.26085        -0.007824     -0.019393      0.017700
      0.98540      7.55626      1.46189         0.008174      0.000747      0.013916
      5.78349      2.84625     12.26208        -0.008976     -0.016701     -0.020489
     11.53383     10.49923     12.52248         0.002204     -0.002751     -0.003758
      2.85325      3.73926      8.14896         0.007365      0.005470      0.003455
      2.89199      3.82384      1.20548         0.006383      0.003168      0.002077
      7.70164      8.56123      5.48566         0.001452     -0.000616     -0.000600
      7.58019      8.58064     12.51074         0.003921     -0.011210     -0.001881
      8.62610      1.88922      8.24446         0.001610      0.000663      0.000240
      8.63793      1.81989      1.34090        -0.001053      0.010581      0.006598
      3.80099      6.73134      5.49891         0.001629      0.003337      0.002385
      3.80803      6.54659     12.47713        -0.007025     -0.004462     -0.004542
      4.77933      9.50248      8.24925         0.001480      0.008461      0.003117
      4.67821      9.53604      1.28855         0.009792      0.000996      0.004402
      9.55119      4.67035      5.55119        -0.002678      0.000507     -0.000736
     10.47256      7.58270      8.28715         0.002333      0.009532     -0.001918
      5.66230      2.82291      5.55062        -0.007954      0.004927      0.000361
      6.66202      5.66531      8.24406         0.002130      0.009458      0.000785
      6.71752      5.69074      1.25861         0.005739      0.001043      0.003529
      1.47702      4.25895      3.37320        -0.003512     -0.003246     -0.002963
     10.03538      1.40335      3.48585         0.006451     -0.006174     -0.006188
     11.92790      2.39553     10.37813         0.000223      0.004509     -0.012505
      9.06558      3.32330     10.37412         0.005356      0.001952     -0.004725
      7.13699      2.36983      3.42448         0.007273     -0.001026      0.005519
      6.20997      9.02629      3.36457        -0.010156      0.003238      0.006938
      8.13302      9.98935     10.37820        -0.011037      0.003344      0.004026
      5.27818      1.44718     10.37456         0.002529      0.012954      0.018660
      3.28780      0.49320      3.46869        -0.004855     -0.000123     -0.009270
      2.37954      7.14064      3.36531        -0.007911      0.000550     -0.009812
      4.29698      8.02777     10.36546        -0.000214     -0.002858     -0.009614
     10.97455      9.03687     10.41682        -0.004221      0.000157     -0.001335
      9.10910      8.05264      3.36928        -0.001460     -0.002305     -0.005306
      8.14708      5.20169      3.39479        -0.003526      0.004695      0.009136
      9.97817      6.13345     10.38803         0.008634      0.009534     -0.019212
      7.14596      7.10282     10.39256         0.002627      0.000472      0.000861
      5.25567      6.18537      3.37789         0.000716     -0.005936     -0.001617
      4.27843      3.33632      3.38479         0.000752     -0.009571      0.003032
      6.20543      4.24075     10.37060        -0.001388     -0.004357     -0.003029
      3.33222      5.15983     10.30983         0.000626     -0.008163      0.014610
 -----------------------------------------------------------------------------------
    total drift:                                0.004702      0.000930     -0.004978
